# A search for hops corrected by DFT for S134: LiPa2Cr6CuO24

Its self-consistent runs
| Program | Functional | Cutoff (eV) | Cell | Å³/atom | k-points | Energy (eV) | Pressure (GPa) | Largest force (eV/Å) |
| --- | --- | --- | --- | --- | --- | --- | --- | --- |
| VASP | r2scan+rvv10 (charge -1) | 600 | Li2Cu1Cr12Pa4O48 | 13.383 | 6 | −943.90738 | 2.667 | 1.2949 |
| VASP | r2scan+rvv10 (charge -1) | 600 | Li2Cu1Cr12Pa4O48 | 13.383 | 6 | −944.20549 | 1.249 | 0.5534 |
| VASP | r2scan+rvv10 (charge -1) | 600 | Li2Cu1Cr12Pa4O48 | 13.383 | 6 | −944.26906 | 1.542 | 0.2129 |
| VASP | r2scan+rvv10 (charge -1) | 600 | Li2Cu1Cr12Pa4O48 | 13.383 | 6 | −942.04262 | 4.410 | 1.5380 |
| VASP | r2scan+rvv10 (charge -1) | 600 | Li2Cu1Cr12Pa4O48 | 13.383 | 6 | −942.52153 | 2.785 | 0.4862 |
| VASP | r2scan+rvv10 (charge -1) | 600 | Li2Cu1Cr12Pa4O48 | 13.383 | 6 | −942.61840 | 2.067 | 0.5111 |
| VASP | r2scan+rvv10 (charge -1) | 600 | Li2Cu1Cr12Pa4O48 | 13.383 | 6 | −942.65112 | 2.227 | 0.4931 |
| VASP | r2scan+rvv10 (charge -1) | 600 | Li2Cu1Cr12Pa4O48 | 13.383 | 6 | −942.65215 | 2.358 | 0.4273 |
| VASP | r2scan+rvv10 (charge -1) | 600 | Li2Cu1Cr12Pa4O48 | 13.383 | 6 | −942.68495 | 2.432 | 0.3219 |
| VASP | r2scan+rvv10 (charge -1) | 600 | Li2Cu1Cr12Pa4O48 | 13.383 | 6 | −942.70797 | 2.919 | 0.4220 |
| VASP | r2scan+rvv10 (charge -1) | 600 | Li2Cu1Cr12Pa4O48 | 13.383 | 6 | −942.71496 | 2.202 | 0.5778 |
| VASP | r2scan+rvv10 (charge -1) | 600 | Li2Cu1Cr12Pa4O48 | 13.383 | 6 | −942.73310 | 2.510 | 0.1554 |
| VASP | r2scan+rvv10 (charge -1) | 600 | Li2Cu1Cr12Pa4O48 | 13.383 | 6 | −942.74380 | 2.516 | 0.3193 |

Further known sources of error: forms, sites, paths or phases that the search missed.
